# Phonons of KHgAsS3 in DFT: K2Rb2AgHgAs6S18

Calculated with VASP (r²SCAN+rVV10) and phonopy.

## The displacements

| Run | Atom | Displacement (Å) | Energy above the undisplaced cell (meV) | Restoring force over displacement (eV/Å²) | Electronic steps |
| --- | --- | --- | --- | --- | --- |
| 1 | S 1 | 0.0021 0.0000 0.0199 | 0.48 | 8.878 | 12 |
| 2 | S 1 | −0.0176 0.0000 0.0095 | 0.82 | 3.482 | 12 |
| 3 | S 1 | 0.0000 −0.0200 0.0000 | 3.61 | 8.501 | 12 |
| 4 | S 17 | 0.0021 0.0000 0.0199 | 0.64 | 3.401 | 12 |
| 5 | S 17 | −0.0176 0.0000 0.0095 | 1.02 | 7.339 | 12 |
| 6 | S 17 | 0.0000 −0.0200 0.0000 | 1.12 | 8.970 | 12 |
| 7 | S 33 | 0.0021 0.0000 0.0199 | 0.46 | 4.263 | 12 |
| 8 | S 33 | −0.0176 0.0000 0.0095 | 0.32 | 4.397 | 12 |
| 9 | S 33 | 0.0000 −0.0200 0.0000 | 0.58 | 12.128 | 12 |
| 10 | K 49 | 0.0021 0.0000 0.0199 | 0.32 | 2.271 | 12 |
| 11 | K 49 | −0.0176 0.0000 0.0095 | 0.07 | 1.786 | 12 |
| 12 | K 49 | 0.0000 −0.0200 0.0000 | 0.09 | 1.554 | 12 |
| 13 | As 65 | 0.0021 0.0000 0.0199 | 4.60 | 10.798 | 12 |
| 14 | As 65 | −0.0176 0.0000 0.0095 | 3.68 | 11.002 | 12 |
| 15 | As 65 | 0.0000 −0.0200 0.0000 | 2.79 | 14.546 | 12 |
| 16 | Hg 81 | 0.0021 0.0000 0.0199 | −0.49 | 2.473 | 12 |
| 17 | Hg 81 | −0.0176 0.0000 0.0095 | −0.25 | 1.772 | 12 |
| 18 | Hg 81 | 0.0000 −0.0200 0.0000 | 2.34 | 13.707 | 12 |
| 19 | S 1 | −0.0021 0.0000 −0.0199 | 3.22 | 9.627 | 12 |
| 20 | S 1 | 0.0176 0.0000 −0.0095 | 0.56 | 3.406 | 12 |
| 21 | S 1 | 0.0000 0.0200 0.0000 | −0.08 | 9.102 | 12 |
| 22 | S 17 | −0.0021 0.0000 −0.0199 | 0.73 | 3.420 | 12 |
| 23 | S 17 | 0.0176 0.0000 −0.0095 | 2.00 | 7.748 | 12 |
| 24 | S 17 | 0.0000 0.0200 0.0000 | 2.36 | 8.417 | 12 |
| 25 | S 33 | −0.0021 0.0000 −0.0199 | 1.27 | 4.393 | 12 |
| 26 | S 33 | 0.0176 0.0000 −0.0095 | 1.44 | 4.439 | 12 |
| 27 | S 33 | 0.0000 0.0200 0.0000 | 4.14 | 11.437 | 12 |
| 28 | K 49 | −0.0021 0.0000 −0.0199 | 0.58 | 2.195 | 11 |
| 29 | K 49 | 0.0176 0.0000 −0.0095 | 0.66 | 1.846 | 12 |
| 30 | K 49 | 0.0000 0.0200 0.0000 | 0.53 | 1.580 | 12 |
| 31 | As 65 | −0.0021 0.0000 −0.0199 | −0.45 | 10.040 | 12 |
| 32 | As 65 | 0.0176 0.0000 −0.0095 | 0.62 | 10.609 | 12 |
| 33 | As 65 | 0.0000 0.0200 0.0000 | 2.82 | 13.617 | 12 |
| 34 | Hg 81 | −0.0021 0.0000 −0.0199 | 1.47 | 2.435 | 12 |
| 35 | Hg 81 | 0.0176 0.0000 −0.0095 | 0.97 | 1.849 | 12 |
| 36 | Hg 81 | 0.0000 0.0200 0.0000 | 3.10 | 13.542 | 12 |

## The run that the report quotes

```
DAV:   6    -0.157357917482E+04    0.16577E-02   -0.49569E-03  1848   0.293E-01    0.355E-01
DAV:   7    -0.157357940121E+04   -0.22639E-03   -0.21010E-03  1864   0.821E-02    0.266E-01
DAV:   8    -0.157357937198E+04    0.29233E-04   -0.15266E-04  1752   0.414E-02    0.140E-01
DAV:   9    -0.157357937947E+04   -0.74913E-05   -0.64255E-05  1472   0.167E-02    0.198E-02
DAV:  10    -0.157357937624E+04    0.32297E-05   -0.43418E-06   808   0.755E-03    0.142E-02
DAV:  11    -0.157357937269E+04    0.35467E-05   -0.23580E-06   720   0.536E-03    0.170E-02
DAV:  12    -0.157357937202E+04    0.66616E-06   -0.89619E-07   712   0.448E-03
   1 F= -.15735794E+04 E0= -.15735794E+04  d E =-.111120E-38
```

```
  FREE ENERGIE OF THE ION-ELECTRON SYSTEM (eV)
  ---------------------------------------------------
  free  energy   TOTEN  =     -1573.57937202 eV

  energy  without entropy=    -1573.57937202  energy(sigma->0) =    -1573.57937202
 POSITION                                       TOTAL-FORCE (eV/Angst)
 -----------------------------------------------------------------------------------
     -4.48077    -14.21560      9.70101         0.041931      0.094895      0.062187
    -10.58268    -14.21560      9.68150         0.040400      0.093613      0.061625
     -5.13963    -14.21560      3.46423         0.040175      0.093562      0.062137
     -9.92382    -14.21560     15.91828         0.037301      0.098856      0.063572
     -1.75925     -9.54206      6.59237         0.041463     -0.094265      0.065762
     -7.86115     -9.54206      6.57286         0.040503     -0.093720      0.061415
     -1.10039     -9.54206     12.82915         0.040789     -0.131486      0.079795
     -7.20230     -9.54206     12.80965         0.039997     -0.094076      0.062889
      0.35543     -1.62284      8.98983        -0.040274     -0.092421     -0.061796
     -5.74647     -1.62284      8.97032        -0.040573     -0.092984     -0.061743
     -0.30342     -1.62284      2.75305        -0.040323     -0.092879     -0.061563
     -5.08761     -1.62284     15.20710        -0.040530     -0.093118     -0.061587
     -2.36609     -6.29638     12.09847        -0.039636      0.094055     -0.060284
     -8.46799     -6.29638     12.07896        -0.040735      0.093634     -0.062120
     -3.02494     -6.29638      5.86169        -0.040919      0.094425     -0.063142
     -9.12685     -6.29638      5.84218        -0.040612      0.093465     -0.062144
     -3.82274     -9.49090     10.50971        -0.038977     -0.069875      0.005610
     -9.92464     -9.49090     10.49020        -0.024019     -0.031957      0.005000
     -4.48159     -9.49090      4.27293        -0.023601     -0.032146      0.005093
     -9.26579     -9.49090     16.72699        -0.026001     -0.033387      0.004023
     -1.10121    -14.26676      7.40107        -0.024428      0.036911      0.007141
     -7.20312    -14.26676      7.38157        -0.023171      0.032348      0.004540
     -1.76007    -14.26676      1.16429        -0.024024      0.032815      0.003598
     -6.54426    -14.26676     13.61835        -0.024548      0.032256      0.005018
     -0.30260     -6.34754      8.18113         0.023320      0.033215     -0.004889
     -6.40451     -6.34754      8.16162         0.023262      0.031953     -0.004740
     -0.96146     -6.34754      1.94435         0.024483      0.031995     -0.004006
     -5.74565     -6.34754     14.39840         0.023074      0.032003     -0.004689
     -3.02413     -1.57168     11.28976         0.023413     -0.031370     -0.005049
     -9.12603     -1.57168     11.27026         0.023316     -0.031571     -0.004702
     -3.68298     -1.57168      5.05298         0.023418     -0.031356     -0.004570
     -8.46717     -1.57168     17.50704         0.023610     -0.031400     -0.004888
     -4.42023    -12.31331      6.79734        -0.018856     -0.090456      0.022034
    -10.52214    -12.31331      6.77783        -0.020054     -0.090439      0.020521
     -3.76138    -12.31331     13.03412        -0.020833     -0.092558      0.022259
     -9.86328    -12.31331     13.01461        -0.021991     -0.091860      0.023995
     -1.03985    -11.44435      9.92548         0.006176     -0.118903     -0.016391
     -7.14176    -11.44435      9.90598        -0.025594      0.090357      0.020803
     -1.69871    -11.44435      3.68870        -0.018951      0.090426      0.027033
     -6.48290    -11.44435     16.14276        -0.020025      0.090773      0.021539
      0.29490     -3.52513     11.89350         0.020798      0.092568     -0.021971
     -5.80701     -3.52513     11.87399         0.019493      0.091289     -0.021847
     -0.36396     -3.52513      5.65672         0.020334      0.092027     -0.022005
     -6.46586     -3.52513      5.63721         0.019819      0.091047     -0.021789
     -3.08548     -4.39409      8.76535         0.019537     -0.089916     -0.022292
     -9.18739     -4.39409      8.74585         0.020032     -0.090853     -0.021731
     -3.74434     -4.39409      2.52857         0.019877     -0.090491     -0.020019
     -8.52853     -4.39409     14.98263         0.020244     -0.090803     -0.021593
     -1.45265    -14.52943     10.64768        -0.012994     -0.014056      0.009350
     -7.55455    -14.52943     10.62817        -0.012122     -0.010509      0.008264
     -2.11150    -14.52943      4.41090        -0.012921     -0.010931      0.007409
     -6.89570    -14.52943     16.86495        -0.011446     -0.011421      0.008343
     -4.83303     -9.22824      7.51954        -0.012323      0.011063      0.008642
    -10.93493     -9.22824      7.50003        -0.012742      0.010823      0.008515
     -4.17417     -9.22824     13.75632        -0.011597      0.011174      0.007360
    -10.27608     -9.22824     13.73681        -0.012283      0.013548      0.008517
     -2.67269     -1.30902      8.04316         0.012224      0.010046     -0.007907
     -8.77460     -1.30902      8.02365         0.012563      0.010384     -0.008346
     -3.33155     -1.30902      1.80638         0.012351      0.010590     -0.008325
     -8.11574     -1.30902     14.26043         0.013193      0.010129     -0.008343
      0.70769     -6.61021     11.17130         0.005982     -0.016896     -0.010253
     -5.39422     -6.61021     11.15180         0.013445     -0.010362     -0.008140
      0.04883     -6.61021      4.93452         0.012351     -0.010558     -0.008061
     -6.05307     -6.61021      4.91501         0.012447     -0.010310     -0.008449
     -1.54072     -9.42135     10.59116         0.017868      0.286761     -0.115233
     -7.64262     -9.40135     10.57165         0.017470     -0.005641     -0.126376
     -2.19957     -9.40135      4.35438         0.016219     -0.008130     -0.125660
     -6.98376     -9.40135     16.80844         0.016080     -0.005640     -0.125029
     -4.92110    -14.35631      7.46302         0.019069      0.003691     -0.125914
    -11.02300    -14.35631      7.44351         0.019293      0.003734     -0.125474
     -4.26224    -14.35631     13.69980         0.020246      0.005190     -0.126119
    -10.36414    -14.35631     13.68029         0.020652      0.005245     -0.127728
     -2.58462     -6.43709      8.09968        -0.015700      0.000540      0.128564
     -8.68653     -6.43709      8.08017        -0.016504      0.003598      0.125976
     -3.24348     -6.43709      1.86290        -0.018847      0.005777      0.120786
     -8.02767     -6.43709     14.31695        -0.016528      0.003807      0.125886
      0.79576     -1.48213     11.22782        -0.019778     -0.005962      0.126669
     -5.30615     -1.48213     11.20831        -0.019105     -0.004990      0.126080
      0.13690     -1.48213      4.99104        -0.019653     -0.005749      0.125734
     -5.96500     -1.48213      4.97153        -0.019393     -0.004728      0.125883
     -4.36167    -11.85800     10.27758        -0.021991     -0.017031      0.050248
    -10.46357    -11.85800     10.25808        -0.007795     -0.018966      0.049307
     -5.02052    -11.85800      4.04080        -0.006641     -0.019716      0.049780
     -9.80471    -11.85800     16.49486         0.010754     -0.022396      0.053580
     -1.64014    -11.89966      7.16895        -0.011504      0.016195      0.032321
     -7.74204    -11.89966      7.14944        -0.007080      0.019168      0.051251
     -0.98129    -11.89966     13.40573        -0.005021      0.021795      0.063160
     -7.08319    -11.89966     13.38622        -0.005815      0.019504      0.049266
      0.23633     -3.98044      8.41325         0.006801      0.018109     -0.050794
     -5.86558     -3.98044      8.39375         0.008203      0.019598     -0.050459
     -0.42253     -3.98044      2.17647         0.007148      0.019385     -0.050697
     -5.20672     -3.98044     14.63053         0.008016      0.019473     -0.050631
     -2.48520     -3.93878     11.52189         0.006639     -0.021760     -0.048106
     -8.58710     -3.93878     11.50238         0.007705     -0.019022     -0.049885
     -3.14405     -3.93878      5.28511         0.007390     -0.019690     -0.050766
     -9.24596     -3.93878      5.26560         0.007582     -0.019062     -0.050237
 -----------------------------------------------------------------------------------
    total drift:                                0.001824     -0.002300     -0.001601
```

## Frequencies at the wave vectors that the supercell holds, in THz

(0.500, 0.000, 0.000): 0.82 0.82 0.87 0.87 1.05 1.05 1.19 1.19 1.35 1.35 1.37 1.37 1.77 1.77 1.86 1.86 2.23 2.23 2.32 2.32 2.63 2.63 2.71 2.71 2.96 2.96 3.25 3.25 3.44 3.44 3.64 3.64 3.92 3.92 4.05 4.05 4.44 4.44 4.53 4.53 5.01 5.01 5.10 5.10 5.76 5.76 5.80 5.80 6.31 6.31 6.39 6.39 8.25 8.25 8.36 8.36 8.84 8.84 9.01 9.01 9.37 9.37 9.51 9.51 10.19 10.19 10.31 10.31 11.74 11.74 11.90 11.90

(−0.250, 0.500, 0.000): 0.89 0.92 0.95 0.98 1.02 1.07 1.11 1.13 1.32 1.33 1.39 1.42 1.72 1.91 1.92 2.23 2.24 2.47 2.48 2.53 2.77 2.83 2.89 2.97 2.98 3.14 3.21 3.36 3.42 3.52 3.67 3.72 3.89 3.92 3.96 4.00 4.41 4.48 4.49 4.53 4.89 4.98 5.10 5.14 5.46 5.53 5.65 5.67 6.21 6.23 6.26 6.31 8.16 8.22 8.34 8.46 8.78 8.92 8.94 9.04 9.53 9.60 9.66 9.72 10.12 10.24 10.28 10.30 11.75 11.79 11.79 11.86

Further known sources of error: the phonons' missing dipole–dipole term; the mesh of k-points or wave vectors.
